# More states and competing phases in DFT: GdMnSbO5

DFT here is VASP in r²SCAN+rVV10.

S1916, as DFT relaxed it:
Pna21; a 9.320, b 5.979, c 6.425, α 90.0, β 90.0, γ 90.0
Gd 4a 0.167 0.962 0.907
Mn 4a 0.828 0.021 0.909
Sb 4a 0.996 0.557 0.165
O 4a 0.009 0.065 0.660
O 4a 0.182 0.634 0.666
O 4a 0.199 0.668 0.160
O 4a 0.080 0.334 0.381
O 4a 0.916 0.661 0.445
Gd has 8 O at 2.25–2.50 Å; Mn has 8 O at 2.27–2.64 Å; Sb has 7 O at 2.01–2.26 Å.

The relaxation of S1916 on the coarser k-mesh, printed by the script:
step   energy/eV  volume/Å³  force/(eV/Å)  pressure/GPa  cycles
   1  -517.28418    354.635        0.2021         2.201      49
   2  -517.31958    358.073        0.0149         0.045      24

VASP's OSZICAR for S1916, on the final 4×4×3 k-mesh:
       N       E                     dE             d eps       ncg     rms          rms(c)
DAV:   1     0.879053724948E+04    0.87905E+04   -0.91234E+04 30346   0.111E+04
DAV:   2     0.328098975375E+04   -0.55095E+04   -0.44479E+04 21236   0.214E+03
DAV:   3     0.575045193800E+03   -0.27059E+04   -0.24577E+04 23362   0.759E+02
DAV:   4    -0.301893267560E+03   -0.87694E+03   -0.77334E+03 30688   0.517E+02
DAV:   5    -0.539253196744E+03   -0.23736E+03   -0.21089E+03 31638   0.397E+02
DAV:   6    -0.609427129440E+03   -0.70174E+02   -0.65222E+02 31944   0.249E+02    0.780E+02
DAV:   7    -0.503709763622E+03    0.10572E+03   -0.27004E+02 28676   0.188E+02    0.174E+02
DAV:   8    -0.513138301755E+03   -0.94285E+01   -0.11690E+02 31968   0.104E+02    0.154E+02
DAV:   9    -0.513841843244E+03   -0.70354E+00   -0.48575E+01 30768   0.923E+01    0.238E+01
DAV:  10    -0.516291984610E+03   -0.24501E+01   -0.23749E+01 31114   0.474E+01    0.388E+01
DAV:  11    -0.516861165841E+03   -0.56918E+00   -0.55405E+00 31962   0.272E+01    0.731E+01
DAV:  12    -0.517012323785E+03   -0.15116E+00   -0.17083E+00 31664   0.153E+01    0.100E+02
DAV:  13    -0.517213818203E+03   -0.20149E+00   -0.98818E-01 30138   0.149E+01    0.835E+01
DAV:  14    -0.517312432262E+03   -0.98614E-01   -0.63060E-01 31538   0.710E+00    0.824E+01
DAV:  15    -0.517338189610E+03   -0.25757E-01   -0.36855E-01 31468   0.658E+00    0.869E+01
DAV:  16    -0.517372195362E+03   -0.34006E-01   -0.22895E-01 30930   0.444E+00    0.851E+01
DAV:  17    -0.517375062308E+03   -0.28669E-02   -0.15691E-01 31478   0.365E+00    0.811E+01
DAV:  18    -0.517377734351E+03   -0.26720E-02   -0.11770E-01 30634   0.316E+00    0.743E+01
DAV:  19    -0.517378214565E+03   -0.48021E-03   -0.10535E-01 31404   0.265E+00    0.685E+01
DAV:  20    -0.517372455361E+03    0.57592E-02   -0.71450E-02 30130   0.239E+00    0.593E+01
DAV:  21    -0.517357815919E+03    0.14639E-01   -0.49495E-02 29518   0.258E+00    0.479E+01
DAV:  22    -0.517341461328E+03    0.16355E-01   -0.46336E-02 29376   0.272E+00    0.331E+01
DAV:  23    -0.517332057646E+03    0.94037E-02   -0.48463E-02 29588   0.288E+00    0.161E+01
DAV:  24    -0.517333986922E+03   -0.19293E-02   -0.49005E-02 31264   0.190E+00    0.592E+00
DAV:  25    -0.517336754852E+03   -0.27679E-02   -0.27951E-02 30340   0.140E+00    0.334E+00
DAV:  26    -0.517338544485E+03   -0.17896E-02   -0.17813E-02 31968   0.910E-01    0.231E+00
DAV:  27    -0.517339894775E+03   -0.13503E-02   -0.13138E-02 31858   0.850E-01    0.260E+00
DAV:  28    -0.517340848144E+03   -0.95337E-03   -0.93701E-03 31856   0.720E-01    0.207E+00
DAV:  29    -0.517341534834E+03   -0.68669E-03   -0.66922E-03 30682   0.714E-01    0.113E+00
DAV:  30    -0.517342077249E+03   -0.54242E-03   -0.56784E-03 31944   0.523E-01    0.830E-01
DAV:  31    -0.517342484184E+03   -0.40693E-03   -0.42067E-03 31410   0.483E-01    0.478E-01
DAV:  32    -0.517342799384E+03   -0.31520E-03   -0.32125E-03 29440   0.380E-01    0.266E-01
DAV:  33    -0.517343065353E+03   -0.26597E-03   -0.26904E-03 28312   0.378E-01    0.422E-02
DAV:  34    -0.517343254733E+03   -0.18938E-03   -0.19410E-03 27432   0.313E-01    0.219E-02
DAV:  35    -0.517343395840E+03   -0.14111E-03   -0.14584E-03 25232   0.265E-01    0.515E-02
DAV:  36    -0.517343505540E+03   -0.10970E-03   -0.11193E-03 23296   0.223E-01    0.182E-02
DAV:  37    -0.517343590525E+03   -0.84985E-04   -0.87348E-04 20880   0.196E-01    0.365E-02
DAV:  38    -0.517343648792E+03   -0.58268E-04   -0.59600E-04 19960   0.160E-01    0.422E-02
DAV:  39    -0.517343689266E+03   -0.40473E-04   -0.41886E-04 19200   0.137E-01    0.264E-02
DAV:  40    -0.517343726190E+03   -0.36925E-04   -0.37808E-04 18120   0.118E-01    0.127E-02
DAV:  41    -0.517343752217E+03   -0.26027E-04   -0.26969E-04 17284   0.117E-01    0.544E-03
DAV:  42    -0.517343769661E+03   -0.17444E-04   -0.19081E-04 16528   0.908E-02    0.554E-03
DAV:  43    -0.517343783053E+03   -0.13391E-04   -0.13713E-04 15180   0.819E-02    0.885E-03
DAV:  44    -0.517343793109E+03   -0.10056E-04   -0.94083E-05 14168   0.655E-02    0.109E-02
DAV:  45    -0.517343801268E+03   -0.81592E-05   -0.73525E-05 13268   0.557E-02
   1 F= -.51734380E+03 E0= -.51734380E+03  d E =-.701503E-46  mag=    48.0000
